# Charges and bonding: YScAl16Hg2O28, polymorph F3

Calculated with VASP (r²SCAN+rVV10, r²SCAN and HSE06).

The nominal charges in YScAl16Hg2O28 are Y +3, Sc +3, Al +3, Hg +1 and O -2.

Charges and bonding of YScAl16Hg2O28 in polymorph F3
Structure: F3-1 (P1), 48 atoms, standing for 100% of the weight at 300 K
That share includes any other orderings that were assigned to it
Method: Bader basins of the density in r²SCAN with rVV10, by critic2

Bader charges (e) and basin volumes (Å³), as each element's mean (± is the change with lighter settings and to HSE06, and at least 0.01)
Y: +2.26 ± 0.02, nominal charge +3, volume 13.4
Sc: +2.09 ± 0.05, nominal charge +3, volume 9.7
Al: +2.50 ± 0.01, nominal charge +3, volume 3.4, sites from +2.48 to +2.52
Hg: +0.56 ± 0.03, nominal charge +1, volume 26.2, sites from +0.05 to +1.06
O: -1.63 ± 0.01, nominal charge -2, volume 13.8, sites from -1.70 to -1.33
Nominal charges are assumed with the formula, for every polymorph alike, and need not be this structure's oxidation states

Hirshfeld charges (e), as each element's mean
Y +0.64, Sc +0.60, Al +0.35, Hg +0.48, O -0.28

Least density on the line between neighbours (e/Å³), as a mean, with their mean distance and the ELF there
Hg–O: 0.58 at 2.21 Å, ELF 0.18
Sc–O: 0.50 at 2.11 Å, ELF 0.16
Al–O: 0.50 at 1.89 Å, ELF 0.67
Y–O: 0.35 at 2.36 Å, ELF 0.13
Al–Al: 0.20 at 2.63 Å, ELF 0.14
Y–Hg: 0.17 at 3.09 Å, ELF 0.14
Y–Al: 0.13 at 3.05 Å, ELF 0.04
Only the outer shell of Al counts in this ELF, which raises it beside that element even where a bond is ionic. A high value there doesn't show covalent bonding.

Range of the smooth density's electrostatic energy at the nuclei, among each element's sites (eV; not core levels: no exchange, correlation or one-centre terms)
Y 0.00, Sc 0.00, Al 0.65, Hg 1.03, O 1.43

Wall time and hardware
Rough PBE steps, only to start the orbitals (for the charges), in VASP at 600 eV, 48 atoms of F3-1 (P1), 10 k-points, 184 bands: 207 s on 16 CPU cores (AMD EPYC)
r²SCAN+rVV10, self-consistent (for the charges), in VASP at 600 eV, 48 atoms of F3-1 (P1), 10 k-points, 184 bands: 293 s on 16 CPU cores (AMD EPYC)
r²SCAN+rVV10, ELF of converged orbitals (for the charges), in VASP at 600 eV, 48 atoms of F3-1 (P1), 10 k-points, 184 bands: 10 s on 16 CPU cores (AMD EPYC)
Rough PBE steps, only to start the orbitals (for the charges' error bars), in VASP at 500 eV, 48 atoms of F3-1 (P1), 8 k-points, 183 bands: 116 s on 16 CPU cores (AMD EPYC)
r²SCAN, self-consistent (for the charges' error bars), in VASP at 500 eV, 48 atoms of F3-1 (P1), 8 k-points, 183 bands: 146 s on 16 CPU cores (AMD EPYC)
HSE06, self-consistent from converged r²SCAN orbitals (for the charges' error bars), in VASP at 500 eV, 48 atoms of F3-1 (P1), 8 k-points, 152 bands: 5533 s on 16 CPU cores (AMD EPYC)
Bader basins in critic2, 48 atoms of F3-1 (P1), grid 128×128×180: 10.3 s with 16 CPU threads (AMD EPYC)
Hirshfeld charges in critic2, 48 atoms of F3-1 (P1), grid 128×128×180: 29.9 s with 16 CPU threads (AMD EPYC)
